# Thermal conductivity of the lattice: FrMnCl3, polymorph S33

The DFT runs are in VASP (r²SCAN+rVV10).

The nominal charges in FrMnCl3 are Fr +1, Mn +2 and Cl -1.

Thermal conductivity of the lattice of polymorph S33, from three-phonon and isotope scattering in PET-MAD (phono3py, relaxation times, with the terms between branches)
| T (K) | Mean over directions (W/(m K)) | Share from coherence between branches |
| --- | --- | --- |
| 100 | 0.309 | 27% |
| 200 | 0.245 | 47% |
| 300 | 0.226 | 58% |
| 600 | 0.213 | 76% |
| 900 | 0.214 | 84% |

At 300 K, in W/(m K)
| Mean | Error bar | Along a | Along b | Along c | Mean with 30 nm grains |
| --- | --- | --- | --- | --- | --- |
| 0.23 | ±0.07 | 0.187 | 0.295 | 0.194 | 0.217 |

Sources of the error bar of S33, added in quadrature
| Source | Arithmetic | Change (W/(m K)) |
| --- | --- | --- |
| Mesh, carried on to an endless one | (0.226 − 0.221)/(∛(1000/392) − 1) | 0.014 |
| Range of the constants | 0.222 − 0.221 | 0.001 |
| The potential against DFT, in the particle part | 0.094 × (0.71²/0.71^3.5 − 1) | 0.063 |
| The potential against DFT, in the coherence | 0.132 × (1/√0.71 − 1) | 0.025 |

Diffusivity κ/C and effusivity √(κC) of S33, from the mean conductivity and the harmonic heat capacity
| T (K) | κ (W/(m K)) | C (MJ/(m³ K)) | Diffusivity (mm²/s) | Effusivity (W √s/(m² K)) |
| --- | --- | --- | --- | --- |
| 100 | 0.309 | 1.03 | 0.299 | 560 |
| 300 | 0.226 | 1.35 | 0.167 | 550 |
| 600 | 0.213 | 1.42 | 0.150 | 550 |

The modes of S33 at 300 K, with medians weighted by the heat carried as particles
| Median frequency (THz) | Speed (km/s) | Lifetime (ps) | Mean free path (nm) |
| --- | --- | --- | --- |
| 1.0 | 1.09 | 1.6 | 1.5 |

Anharmonicity of S33
| T (K) | Width ÷ frequency, capped at 100%, mean by heat capacity | Heat capacity in overdamped modes | Anharmonic share of the rms force |
| --- | --- | --- | --- |
| 100 | 7.9% | 0.0% | 30% |
| 300 | 21.4% | 0.7% | 50% |
| 600 | 37.7% | 9.5% | 58% |

The potential's forces over r²SCAN+rVV10's (with 2 of the cell's spins up and 2 down, and U = 1.60 eV on Mn, from the calculation of U), in a shaken cell of S33
| Part | Ratio | Rms miss |
| --- | --- | --- |
| Harmonic | 0.71 | 32% |
| Anharmonic | 0.71 | 45% |

Limits and warnings
The bar is the mean's alone, and covers the mesh and the range of the third-order constants, and the potential's difference from DFT. It doesn't cover the harmonic supercell's size, four-phonon scattering, the shift of frequencies with temperature or defects, which may matter more.
In S33 the modes' widths at 300 K average 21% of their frequencies, counting none as over 100%, and modes wider than their frequency hold 0.7% of the heat capacity. The theory takes the widths to be small, so the value is far rougher than its bar.
For these phonons DFT's structure of S33 was relaxed afresh in PET-MAD, which changed it by −7.3% in volume and up to 0.59 Å in an atom's place. The phonons are those of the result, which can differ from the search's structure too.
As relaxed in the potential, S33 has only the symmetry P1 within the tolerance used, so tensors' entries that DFT's C2/m forbids, and small differences between its equal sites, shouldn't be trusted. This potential isn't exactly invariant under rotation, so that need not be a real distortion.
The potential has no spins, so magnetic order, its heat capacity and its coupling to the lattice are left out.
In S33 50% of the rms force at 300 K isn't harmonic, so its values at that temperature and above are rough.
For Fr in S33 46% of the rms force isn't harmonic at 100 K, so that element's motion is rough from there.
No separate long-range electric term is added to the phonons, so the splitting of longitudinal from transverse optical modes is missing at Γ and rough near it.
The values are for a perfect crystal, and assume that the phase survives at each temperature.

Potential
The potential here is PET-MAD (pet-mad-s v1.6.0), an open one that learned r²SCAN and covers these elements. It has no spin–orbit coupling, and no bar covers that. Fr is given a mass of 223.02, and the heat and damage of radioactive decay are left out.

Wall time and hardware
The test of anharmonicity, the third-order constants and phono3py's three runs, in PET-MAD, for S33 (10 atoms in the cell): 670 s on 60 CPU cores, of which the potential used 32.
Three self-consistent points with forces in r²SCAN+rVV10 (VASP, without symmetry), for S33 (20 atoms in the cell): 21 min on 16 CPU cores.


